# Carrier masses: Na2Cu4TeCl8, polymorph S4

The nominal charges in Na2Cu4TeCl8 are Na +1, Cu +2, Te -2 and Cl -1.

Band edges (VASP, r²SCAN without spin–orbit coupling; interpolated by BoltzTraP2)
| State | Share that it stands for at 300 K | k-points | Valence top (eV) | Conduction bottom (eV) | Gap (eV) | Fit's miss at held-out points (meV) |
| --- | --- | --- | --- | --- | --- | --- |
| S4 | 1.00 | 310 | 2.674 | 3.581 | 0.907 | 0.3 |

Effective masses at 300 K and a net doping of 10¹⁷ per cm³, in mₑ (BoltzTraP2; the conductivity mass is the harmonic mean of three perpendicular axes; k and [u v w], a lattice direction within 8°, refer to the cell that was run, which may be oblique and unlike the conventional one, and directions in round brackets are Cartesian in its frame; ± is the largest change with a tenth of the k-points left out)
| State | Carriers | Edge's character in the run that relaxed the cell | Edge at k | Valleys there, with spin | Band's width (eV) | Conductivity mass | Lightest | Heaviest | Density-of-states mass |
| --- | --- | --- | --- | --- | --- | --- | --- | --- | --- |
| S4 | holes | Cu d 84%, Cl p 12% | (0.167, −0.333, 0.5), in a valley that is flat to 4 meV as far as (0, 0.5, 0.5) | 2 | 0.14 | 6.92 ± 0.03 | 2.7 along [0 0 1] | over 30 along (0.85, −0.49, −0.19) | 8.0 |
| S4 | electrons | Te p 44%, Cu d 26%, Cl p 21% | (0.5, 0.5, 0) | 2 | 0.38 | 1.99 ± 0.01 | 0.76 along [1 0 0] | 12 along [0 2 −1] | 2.7 |

The undoped crystal, with the gap for atoms at rest widened by 1.56 eV, as the dielectric-dependent hybrid of r²SCAN widens it
| State | T (K) | Gap (eV) | N_c (per cm³) | N_v (per cm³) | Carriers of each kind (per cm³) |
| --- | --- | --- | --- | --- | --- |
| S4 | 300 | 2.47 | 1.1×10²⁰ | 5.7×10²⁰ | 0.46 |
| S4 | 600 | 2.47 | 3.3×10²⁰ | 1.3×10²¹ | 2.7×10¹⁰ |
| S4 | 900 | 2.47 | 5.5×10²⁰ | 2.1×10²¹ | 1.3×10¹⁴ |

No mobility from the Boltzmann equation
For holes: The holes' conductivity mass is over 3 electron masses, so they would go only about an atomic spacing between collisions, and band transport doesn't describe them.
For electrons: It would need the static permittivity and the elastic constants of this cell from DFT.

Wall time and hardware
VASP, r²SCAN, the density and the bands at 310 k-points, with their fit; 30 atoms; 1643 s on 60 CPUs (Intel Xeon)
BoltzTraP2, four fits of the bands with their transport sums; 30 atoms; 17 s on 4 CPUs (Intel Xeon)
BoltzTraP2, one fit with the sums for the Hall factor; 30 atoms; 16 s on 16 CPUs (Intel Xeon @ 2.80GHz)
